# A swap for Lu4NbTl: Lu9Nb2Tl

Its self-consistent runs, the preliminary ones and those for corrections included. Energies and band edges depend on the program, functional, cutoff and k-points. Identical rows are listed once. This build of our DFT code has its own zero of energy, so its totals and levels can't be compared with an earlier build's, and its gaps can differ too
| Program | Functional | Cutoff (eV) | Cell | Å³/atom | k-points | Energy (eV) | Pressure (GPa) | Largest force (eV/Å) |
| --- | --- | --- | --- | --- | --- | --- | --- | --- |
| Our DFT code | r2scan+rvv10 | 500 | Lu8Nb2Tl2 | 25.731 | 10 | −40.49896 | −0.488 | 0.0914 |
| Our DFT code | r2scan+rvv10 | 500 | Lu8Nb2Tl2 | 25.519 | 25 | −40.43005 | −0.002 | 0.0008 |
| Our DFT code | r2scan+rvv10 | 500 | Lu8Nb2Tl2 | 25.519 | 49 | −40.43991 | −0.014 | 0.0235 |
| Our DFT code | r2scan+rvv10 | 500 | Tl16Lu64Nb16 | 25.519 | 5 | −323.07231 | −0.038 | 0.0176 |
| Our DFT code | r2scan+rvv10 (spin) | 500 | Tl16Lu64Nb16 | 25.519 | 5 | −323.28647 | 0.012 | 0.1194 |
| Our DFT code | r2scan+rvv10 (spin) | 500 | Tl16Lu64Nb16 | 25.519 | 5 | −323.28647 | 0.012 | 0.1195 |
| Our DFT code | r2scan+rvv10 (spin) | 500 | Tl16Lu64Nb16 | 25.519 | 5 | −323.30483 | 0.013 | 0.0105 |
| Our DFT code | r2scan+rvv10 | 500 | Lu8Nb2Tl2 | 25.519 | 15 | −40.43674 | −0.010 | 0.0914 |
| Our DFT code | r2scan+rvv10 | 500 | Lu8Nb2Tl2 | 25.519 | 28 | −40.45043 |  |  |
| Our DFT code | r2scan+rvv10 | 500 | Lu64Tl16Nb16 | 25.519 | 4 | −322.60250 | −0.037 | 0.0171 |
| Our DFT code | r2scan+rvv10 (spin) | 500 | Lu64Tl16Nb16 | 25.519 | 4 | −322.81960 | −0.012 | 0.1679 |
| Our DFT code | r2scan+rvv10 (spin) | 500 | Lu64Tl16Nb16 | 25.519 | 4 | −322.81962 | −0.012 | 0.1679 |
| Our DFT code | r2scan+rvv10 (spin) | 500 | Lu64Tl16Nb16 | 25.519 | 4 | −322.84430 | −0.019 | 0.0078 |
| Our DFT code | r2scan+rvv10 | 500 | Lu64Tl16Nb16 | 25.519 | 5 | −322.55021 | 0.088 | 0.0108 |
| Our DFT code | r2scan+rvv10 (spin) | 500 | Lu64Tl16Nb16 | 25.519 | 5 | −322.89200 | 0.082 | 0.1867 |
| Our DFT code | r2scan+rvv10 (spin) | 500 | Lu64Tl16Nb16 | 25.519 | 5 | −322.91507 | 0.061 | 0.0048 |
| Our DFT code | r2scan+rvv10 | 500 | Lu8Nb2Tl2 | 25.519 | 77 | −40.44467 | −0.002 | 0.0223 |
